# Powder patterns and thermal motion: Y2V4Cu3O16, polymorph S3

DFT here is VASP in r²SCAN+rVV10.

The nominal charges in Y2V4Cu3O16 are Y +3, V +5, Cu +2 and O -2.

Conventional cell of polymorph S3 at 300 K, from DFT's static cell and the learned potential's expansion by zero-point and thermal motion together
| Space group | a (Å) | b | c | α (°) | β | γ |
| --- | --- | --- | --- | --- | --- | --- |
| P1 | 5.141 | 6.510 | 18.879 | 86.6 | 88.1 | 68.1 |

Its highest X-ray peaks from 2θ = 3.1° to 70°, simulated for a wavelength of 1.5406 Å and lines 0.12° wide, each given by the reflection that adds the most at its top, and how far the learned potential's own cell would shift that
| h k l | d (Å) | 2θ (°) | Peak's height (highest = 100) | Shift in 2θ (°) |
| --- | --- | --- | --- | --- |
| 1 2 −1 | 3.057 | 29.19 | 74 | −0.01 |
| 1 −1 2 | 3.016 | 29.60 | 100 | −0.04 |
| 1 0 −5 | 2.941 | 30.37 | 86 | 0.03 |
| 1 1 6 | 2.672 | 33.51 | 41 | −0.16 |
| 0 2 4 | 2.601 | 34.45 | 32 | −0.13 |
| −2 1 3 | 1.892 | 48.04 | 26 | 0.00 |

Mean square displacements in S3 at 300 K, in the learned potential (Å²)
| O | V | Cu | Y |
| --- | --- | --- | --- |
| 0.0080 | 0.0045 | 0.0080 | 0.0046 |

Limits and warnings
Texture, absorption, anomalous scattering and diffuse scattering are left out.
The neutron pattern is the nuclei's alone, with no magnetic lines.
For Cu in S3 45% of the rms force isn't harmonic at 300 K, so that element's motion is rough from there.
No separate long-range electric term is added to the phonons, so the splitting of longitudinal from transverse optical modes is missing at Γ and rough near it.
